# A search for the first reaction for F1-1: AcV9Sn2

Its self-consistent runs, the preliminary ones and those for corrections included. Energies and band edges depend on the cutoff and k-points, and different programs and functionals share no zero
| Program | Functional | Cutoff (eV) | Cell | Å³/atom | k-points | Energy (eV) | Pressure (GPa) | Largest force (eV/Å) |
| --- | --- | --- | --- | --- | --- | --- | --- | --- |
| VASP | r2scan+rvv10 (spin) | 500 | Ac8Sn6 | 37.606 | 3 | −704.51500 |  | 0.1273 |
| VASP | r2scan+rvv10 | 600 | Ac8Sn6 | 37.617 | 4 | −704.68203 | 0.070 | 0.0132 |
| VASP | r2scan+rvv10 (spin) | 500 | Ac8Sn6 | 37.617 | 8 | −704.67000 |  | 0.0037 |
| VASP | r2scan+rvv10 | 500 | Ac8Sn6 | 37.617 | 8 | −704.67000 |  | 0.0048 |
| VASP | r2scan+rvv10 | 600 | Ac8Sn6 | 37.617 | 10 | −704.69534 | 0.110 | 0.0041 |
| VASP | r2scan+rvv10 (spin) | 500 | V6Sn2 | 15.079 | 8 | −144.33254 |  | 0.0000 |
| VASP | r2scan+rvv10 (spin) | 600 | V6Sn2 | 14.899 | 8 | −144.42422 | 0.236 | 0.0000 |
| VASP | r2scan+rvv10 | 500 | V6Sn2 | 14.899 | 19 | −144.35977 |  | 0.0000 |
| VASP | r2scan+rvv10 (spin) | 500 | V6Sn2 | 14.899 | 19 | −144.36343 |  | 0.0000 |
| VASP | r2scan+rvv10 (spin) | 500 | V6Sn2 | 14.899 | 35 | −144.37693 |  | 0.2932 |
| VASP | r2scan+rvv10 (spin) | 500 | V6Sn2 | 14.899 | 39 | −144.36349 |  | 0.0001 |
| VASP | r2scan+rvv10 (spin) | 500 | V12Sn4 | 14.899 | 24 | −288.70995 |  | 0.0297 |
| VASP | r2scan+rvv10 (spin) | 600 | V6Sn2 | 14.899 | 58 | −144.45953 | 0.385 | 0.0706 |
| VASP | r2scan+rvv10 (spin) | 600 | V6Sn2 | 14.899 | 58 | −144.46414 | 1.761 | 0.1404 |
| VASP | r2scan+rvv10 (spin) | 500 | Ac6Sn10 | 32.275 | 7 | −665.34091 |  | 0.1778 |
| VASP | r2scan+rvv10 | 600 | Ac6Sn10 | 31.615 | 8 | −665.42763 | 0.001 | 0.0221 |
| VASP | r2scan+rvv10 (spin) | 500 | Ac6Sn10 | 31.615 | 15 | −665.32729 |  | 0.0685 |
| VASP | r2scan+rvv10 | 500 | Ac6Sn10 | 31.615 | 15 | −665.32730 |  | 0.0717 |
| VASP | r2scan+rvv10 | 600 | Ac6Sn10 | 31.615 | 24 | −665.37135 | 0.133 | 0.0768 |
| VASP | r2scan+rvv10 (spin) | 500 | Ba4F10 | 16.908 | 8 | −188.24522 |  | 0.0803 |
| VASP | r2scan+rvv10 (spin) | 600 | Ba4F10 | 16.628 | 12 | −188.27629 | −0.018 | 0.0041 |
| VASP | r2scan+rvv10 | 500 | Ba4F10 | 16.628 | 17 | −187.78270 |  | 0.1488 |
| VASP | r2scan+rvv10 (spin) | 500 | Ba4F10 | 16.628 | 17 | −188.26576 |  | 0.0233 |
| VASP | r2scan+rvv10 (spin) | 500 | Ba4F10 | 16.628 | 17 | −187.78273 |  | 0.1482 |
| VASP | r2scan+rvv10 (spin) | 500 | Ba4F10 | 16.628 | 17 | −188.26095 |  | 0.0336 |
| VASP | r2scan+rvv10 (spin) | 500 | Ba4F10 | 16.628 | 17 | −188.26021 |  | 0.0359 |
| VASP | r2scan+rvv10 (spin) | 500 | Ba4F10 | 16.628 | 17 | −188.09608 |  | 0.1669 |
| VASP | r2scan+rvv10 (spin) | 500 | Ba8F20 | 16.628 | 12 | −376.52258 |  | 0.0342 |
| VASP | r2scan+rvv10 (spin) | 600 | Ba4F10 | 16.628 | 42 | −188.26671 | −0.036 | 0.0603 |
| VASP | r2scan+rvv10 (spin) | 500 | Ba1F2 | 19.762 | 10 | −45.63153 |  | 0.0000 |
| VASP | r2scan+rvv10 | 600 | Ba1F2 | 19.520 | 8 | −45.62520 | 0.014 | 0.0000 |
| VASP | r2scan+rvv10 | 600 | Ba1F2 | 19.520 | 20 | −45.62527 | −0.004 | 0.0000 |
| VASP | r2scan+rvv10 (spin) | 500 | Ba4F8 | 17.914 | 10 | −182.44329 |  | 0.0223 |
| VASP | r2scan+rvv10 | 600 | Ba4F8 | 17.558 | 8 | −182.44200 | 0.011 | 0.0232 |
| VASP | r2scan+rvv10 | 600 | Ba4F8 | 17.558 | 28 | −182.44258 | −0.007 | 0.0232 |
| VASP | r2scan+rvv10 (spin) | 500 | Ba2F4 | 17.015 | 10 | −90.81487 |  | 0.0000 |
| VASP | r2scan+rvv10 | 600 | Ba2F4 | 16.470 | 8 | −90.82953 | 0.026 | 0.0000 |
| VASP | r2scan+rvv10 | 600 | Ba2F4 | 16.470 | 24 | −90.82941 | −0.010 | 0.0000 |
| VASP | r2scan+rvv10 (spin) | 500 | Ac6F18 | 14.986 | 6 | −571.42702 |  | 0.1082 |
| VASP | r2scan+rvv10 | 600 | Ac6F18 | 14.860 | 6 | −571.35566 | 0.054 | 0.0165 |
| VASP | r2scan+rvv10 | 600 | Ac6F18 | 14.860 | 12 | −571.35554 | 0.051 | 0.0174 |
| VASP | r2scan+rvv10 (spin) | 500 | Ba2Sn2 | 39.626 | 12 | −106.81032 |  | 0.0508 |
| VASP | r2scan+rvv10 | 600 | Ba2Sn2 | 39.294 | 12 | −106.82614 | −0.007 | 0.0027 |
| VASP | r2scan+rvv10 | 600 | Ba2Sn2 | 39.294 | 33 | −106.79145 | 0.009 | 0.0512 |
| VASP | r2scan+rvv10 | 600 | Ba2Sn2 | 39.294 | 137 | −106.78946 | 0.017 | 0.0400 |
| VASP | r2scan+rvv10 (spin) | 500 | Ac6Sn8 | 34.195 | 6 | −616.00791 |  | 0.2539 |
| VASP | r2scan+rvv10 | 600 | Ac6Sn8 | 33.787 | 9 | −616.14610 | −0.002 | 0.0021 |
| VASP | r2scan+rvv10 (spin) | 500 | Ac6Sn8 | 33.787 | 20 | −616.04106 |  | 0.0529 |
| VASP | r2scan+rvv10 | 500 | Ac6Sn8 | 33.787 | 20 | −616.04106 |  | 0.0527 |
| VASP | r2scan+rvv10 | 600 | Ac6Sn8 | 33.787 | 32 | −616.06499 | 0.038 | 0.0425 |
